# Thermoelectric transport: Mg3TeI10, polymorph S5

The nominal charges in Mg3TeI10 are Mg +2, Te +4 and I -1.

Seebeck coefficient from the bands alone at 300 K, by net doping, for S5 with a gap of 3.10 eV, in μV/K (VASP, r²SCAN without spin–orbit coupling; BoltzTraP2; ± is the largest change with a tenth of the k-points left out)
| State | Carriers | 10¹⁸ per cm³ | 10¹⁹ | 10²⁰ | 10¹⁹, with the rate following the density of states |
| --- | --- | --- | --- | --- | --- |
| S5 | holes (too heavy for band transport) | +686 | +487 ± 3 | +291 | +427 |
| S5 | electrons (too heavy for band transport) | −659 | −461 ± 4 | −263 | −425 |

No power factor or zT
Neither is given for holes and electrons, since their scattering wasn't calculated.
